# The linear electro-optic effect: KRbV3AgO9, polymorph F1

The nominal charges in KRbV3AgO9 are K +1, Rb +1, V +5, Ag +1 and O -2.

## Ordering F1-3 (P1)

It stands for 14% of the polymorph at 300 K. Its modes are its own, so what follows isn't averaged with other orderings.

The modes are from r²SCAN+rVV10, and the response to a field from r²SCAN, in our DFT code.

A field changes the inverse of ε∞ by r times the field, which is the linear electro-optic effect. In a field too fast for the crystal to change its shape, r has two parts. The electrons' is −4d/n⁴ along a principal axis, from the second-harmonic tensor d that was calculated with the piezoelectricity. In pm/V, with the light's pairs xx, yy, zz, yz, xz and xy as rows and the field along x, y and z as columns, it is:

```
 0.006  -0.023  -0.032
-0.005   0.011   0.042
-0.038   0.005  -0.002
-0.020   0.040   0.005
-0.029  -0.019  -0.042
-0.022  -0.005  -0.021
```

The ions' part comes from modes that both carry a dipole p and have a Raman tensor R. A field E moves the mode by p·E/ω², which changes ε∞ by 4πR/V times that. The dipoles and tensors are those calculated for the infrared and Raman spectra. Each mode gives the following to r₅₁, the largest entry of the whole, and to its own largest entry, in pm/V:

| cm⁻¹ | Symmetry | Size of p (e/√amu) | Size of R (Å²/√amu) | To r₅₁ | Its largest |
| --- | --- | --- | --- | --- | --- |
| 26.9 | A | 0.0189 | 0.316 | -0.0620 | 0.1045 |
| 34.0 | A | 0.1503 | 0.076 | -0.0817 | 0.1082 |
| 37.7 | A | 0.0546 | 0.168 | 0.0550 | 0.0669 |
| 41.8 | A | 0.0923 | 0.157 | -0.0397 | 0.1488 |
| 45.5 | A | 0.0146 | 0.179 | -0.0096 | 0.0146 |
| 50.9 | A | 0.0349 | 0.482 | 0.0173 | 0.0823 |
| 52.8 | A | 0.0149 | 0.234 | 0.0011 | 0.0134 |
| 56.8 | A | 0.0130 | 0.977 | -0.0104 | 0.0402 |
| 61.5 | A | 0.0314 | 0.698 | 0.0254 | 0.0835 |
| 61.9 | A | 0.0237 | 0.472 | -0.0078 | 0.0301 |
| 65.2 | A | 0.0884 | 0.414 | -0.0377 | 0.0996 |
| 66.7 | A | 0.0653 | 0.916 | 0.0709 | 0.2065 |
| 67.6 | A | 0.0762 | 0.475 | 0.0261 | 0.0790 |
| 69.6 | A | 0.1903 | 0.427 | -0.0888 | 0.1775 |
| 72.1 | A | 0.2208 | 0.350 | -0.0334 | 0.1591 |
| 72.6 | A | 0.0470 | 1.059 | 0.0029 | 0.2085 |
| 74.4 | A | 0.0881 | 0.923 | 0.0390 | 0.1722 |
| 75.5 | A | 0.0186 | 0.858 | 0.0101 | 0.0381 |
| 77.4 | A | 0.0326 | 0.353 | -0.0024 | 0.0246 |
| 78.0 | A | 0.0429 | 0.127 | 0.0003 | 0.0109 |
| 79.7 | A | 0.0363 | 0.434 | 0.0201 | 0.0217 |
| 80.9 | A | 0.0172 | 0.507 | -0.0030 | 0.0155 |
| 82.0 | A | 0.0336 | 0.199 | 0.0004 | 0.0136 |
| 82.6 | A | 0.0369 | 0.146 | -0.0049 | 0.0127 |
| 83.8 | A | 0.0716 | 0.246 | 0.0002 | 0.0296 |
| 87.1 | A | 0.0593 | 0.082 | -0.0007 | 0.0091 |
| 89.2 | A | 0.0763 | 0.228 | 0.0000 | 0.0371 |
| 90.2 | A | 0.0436 | 0.536 | 0.0022 | 0.0505 |
| 91.9 | A | 0.0663 | 0.491 | -0.0219 | 0.0639 |
| 94.2 | A | 0.1404 | 0.243 | -0.0173 | 0.0498 |
| 95.0 | A | 0.0862 | 0.336 | -0.0021 | 0.0493 |
| 97.1 | A | 0.1986 | 0.321 | 0.0090 | 0.1097 |
| 98.9 | A | 0.0582 | 0.120 | 0.0031 | 0.0149 |
| 100.7 | A | 0.0433 | 0.361 | 0.0043 | 0.0244 |
| 102.7 | A | 0.0371 | 0.106 | 0.0015 | 0.0061 |
| 104.8 | A | 0.0355 | 0.211 | 0.0018 | 0.0110 |
| 105.8 | A | 0.1021 | 0.302 | -0.0079 | 0.0337 |
| 107.2 | A | 0.1178 | 0.455 | -0.0151 | 0.0724 |
| 111.7 | A | 0.0811 | 0.350 | 0.0157 | 0.0292 |
| 112.5 | A | 0.1454 | 0.488 | -0.0054 | 0.0880 |
| 112.9 | A | 0.1584 | 0.170 | -0.0038 | 0.0302 |
| 114.7 | A | 0.1227 | 0.930 | -0.0049 | 0.1183 |
| 116.4 | A | 0.2954 | 0.429 | 0.0370 | 0.1079 |
| 122.6 | A | 0.3476 | 0.729 | -0.0074 | 0.2603 |
| 124.2 | A | 0.0697 | 0.306 | -0.0064 | 0.0213 |
| 127.0 | A | 0.1474 | 1.216 | 0.0126 | 0.2172 |
| 127.2 | A | 0.1531 | 1.717 | -0.0541 | 0.2635 |
| 129.7 | A | 0.0807 | 1.220 | 0.0091 | 0.0787 |
| 132.9 | A | 0.1317 | 0.574 | 0.0169 | 0.0548 |
| 134.5 | A | 0.0833 | 1.084 | 0.0351 | 0.0510 |
| 135.4 | A | 0.1610 | 1.223 | -0.0421 | 0.1628 |
| 140.6 | A | 0.6038 | 0.395 | -0.0456 | 0.1403 |
| 145.6 | A | 0.0550 | 2.347 | 0.0244 | 0.0844 |
| 147.2 | A | 0.1968 | 0.992 | 0.0413 | 0.0926 |
| 150.2 | A | 0.1237 | 1.593 | -0.0288 | 0.0883 |
| 151.0 | A | 0.2003 | 0.137 | 0.0040 | 0.0137 |
| 155.2 | A | 0.2824 | 0.553 | 0.0361 | 0.0950 |
| 156.0 | A | 0.2216 | 1.209 | -0.0505 | 0.1218 |
| 160.2 | A | 0.2112 | 1.744 | 0.0251 | 0.1540 |
| 164.4 | A | 0.0588 | 1.255 | 0.0041 | 0.0431 |
| 167.2 | A | 0.0427 | 1.510 | -0.0129 | 0.0227 |
| 168.1 | A | 0.0604 | 1.010 | -0.0162 | 0.0237 |
| 172.4 | A | 0.0846 | 0.748 | 0.0001 | 0.0225 |
| 173.9 | A | 0.1958 | 0.352 | -0.0040 | 0.0232 |
| 175.8 | A | 0.0530 | 0.474 | 0.0057 | 0.0083 |
| 177.1 | A | 0.1280 | 0.846 | -0.0090 | 0.0425 |
| 179.6 | A | 0.1213 | 1.315 | -0.0111 | 0.0733 |
| 179.7 | A | 0.1402 | 1.180 | 0.0089 | 0.0621 |
| 180.8 | A | 0.1233 | 1.488 | 0.0049 | 0.0904 |
| 185.9 | A | 0.0339 | 1.574 | 0.0015 | 0.0323 |
| 187.3 | A | 0.1124 | 1.364 | -0.0018 | 0.0506 |
| 192.6 | A | 0.3474 | 0.462 | 0.0237 | 0.0509 |
| 195.7 | A | 0.2156 | 0.336 | 0.0112 | 0.0248 |
| 200.0 | A | 0.0488 | 1.104 | -0.0010 | 0.0189 |
| 201.3 | A | 0.0776 | 0.417 | -0.0064 | 0.0091 |
| 209.2 | A | 0.2305 | 0.252 | 0.0028 | 0.0141 |
| 209.8 | A | 0.0726 | 0.360 | -0.0018 | 0.0060 |
| 213.8 | A | 0.0350 | 1.531 | 0.0001 | 0.0258 |
| 217.5 | A | 0.0238 | 2.021 | -0.0072 | 0.0144 |
| 217.7 | A | 0.0947 | 0.551 | -0.0005 | 0.0116 |
| 219.2 | A | 0.0286 | 2.363 | 0.0085 | 0.0141 |
| 222.6 | A | 0.0254 | 3.197 | 0.0000 | 0.0286 |
| 225.8 | A | 0.0954 | 0.308 | -0.0030 | 0.0052 |
| 227.2 | A | 0.0241 | 2.160 | -0.0007 | 0.0148 |
| 228.8 | A | 0.1870 | 0.717 | 0.0032 | 0.0465 |
| 230.0 | A | 0.0373 | 4.370 | -0.0031 | 0.0597 |
| 233.6 | A | 0.0443 | 1.705 | 0.0115 | 0.0143 |
| 234.5 | A | 0.0163 | 1.647 | -0.0009 | 0.0059 |
| 236.4 | A | 0.0103 | 2.750 | 0.0014 | 0.0057 |
| 238.2 | A | 0.0159 | 1.018 | -0.0004 | 0.0038 |
| 240.5 | A | 0.0421 | 4.371 | 0.0007 | 0.0516 |
| 242.0 | A | 0.0977 | 1.310 | -0.0137 | 0.0340 |
| 247.3 | A | 0.1026 | 2.836 | -0.0020 | 0.0788 |
| 248.6 | A | 0.0999 | 3.266 | 0.0066 | 0.0678 |
| 254.0 | A | 0.1747 | 0.966 | 0.0008 | 0.0398 |
| 258.1 | A | 0.0462 | 1.887 | -0.0005 | 0.0223 |
| 260.2 | A | 0.3109 | 0.369 | -0.0012 | 0.0251 |
| 264.3 | A | 0.0939 | 0.380 | 0.0019 | 0.0052 |
| 276.1 | A | 0.0054 | 0.683 | 0.0003 | 0.0007 |
| 304.0 | A | 0.0500 | 0.238 | -0.0008 | 0.0010 |
| 308.3 | A | 0.0338 | 0.844 | -0.0007 | 0.0038 |
| 313.3 | A | 0.0258 | 1.373 | 0.0026 | 0.0040 |
| 315.1 | A | 0.0956 | 0.397 | -0.0023 | 0.0046 |
| 324.1 | A | 0.9170 | 0.150 | 0.0067 | 0.0155 |
| 325.6 | A | 0.0354 | 1.351 | -0.0034 | 0.0062 |
| 330.4 | A | 0.1865 | 0.461 | 0.0033 | 0.0115 |
| 331.9 | A | 0.0940 | 0.503 | -0.0009 | 0.0054 |
| 336.6 | A | 0.0767 | 2.762 | 0.0037 | 0.0242 |
| 337.5 | A | 0.1334 | 0.817 | -0.0002 | 0.0159 |
| 343.3 | A | 0.1272 | 0.790 | 0.0004 | 0.0124 |
| 344.4 | A | 0.0557 | 4.205 | -0.0012 | 0.0295 |
| 347.0 | A | 0.0846 | 0.528 | 0.0003 | 0.0067 |
| 351.1 | A | 0.0154 | 1.919 | 0.0014 | 0.0025 |
| 352.7 | A | 0.0470 | 1.177 | 0.0014 | 0.0053 |
| 354.5 | A | 0.0783 | 0.229 | 0.0006 | 0.0018 |
| 355.0 | A | 0.0438 | 0.235 | 0.0002 | 0.0009 |
| 355.6 | A | 0.1324 | 1.504 | -0.0029 | 0.0238 |
| 356.6 | A | 0.0595 | 2.510 | 0.0036 | 0.0178 |
| 364.7 | A | 0.0995 | 2.332 | -0.0064 | 0.0252 |
| 367.7 | A | 0.0121 | 1.108 | -0.0001 | 0.0014 |
| 368.8 | A | 0.0882 | 3.631 | 0.0030 | 0.0263 |
| 369.6 | A | 0.0434 | 1.120 | 0.0006 | 0.0055 |
| 370.0 | A | 0.0417 | 3.587 | 0.0012 | 0.0156 |
| 372.0 | A | 0.0562 | 1.620 | -0.0016 | 0.0084 |
| 373.1 | A | 0.0616 | 5.441 | -0.0066 | 0.0325 |
| 374.6 | A | 0.0958 | 4.284 | 0.0044 | 0.0427 |
| 377.1 | A | 0.0459 | 5.071 | 0.0028 | 0.0234 |
| 378.5 | A | 0.0827 | 3.150 | 0.0001 | 0.0259 |
| 382.4 | A | 0.4993 | 0.834 | 0.0042 | 0.0447 |
| 488.2 | A | 0.4277 | 0.578 | 0.0003 | 0.0144 |
| 498.7 | A | 0.3119 | 1.317 | -0.0011 | 0.0241 |
| 501.8 | A | 0.1995 | 3.321 | 0.0028 | 0.0328 |
| 512.8 | A | 0.1422 | 4.445 | -0.0022 | 0.0317 |
| 523.4 | A | 0.1084 | 2.946 | -0.0018 | 0.0112 |
| 531.3 | A | 0.1416 | 1.100 | 0.0008 | 0.0095 |
| 533.7 | A | 0.1008 | 3.641 | 0.0002 | 0.0207 |
| 539.5 | A | 0.0673 | 5.013 | -0.0026 | 0.0187 |
| 550.1 | A | 0.1742 | 0.451 | 0.0000 | 0.0032 |
| 553.5 | A | 0.0467 | 0.831 | -0.0002 | 0.0022 |
| 555.8 | A | 0.1634 | 1.778 | 0.0044 | 0.0110 |
| 566.5 | A | 0.0610 | 1.630 | -0.0007 | 0.0047 |
| 675.4 | A | 2.5293 | 7.511 | 0.0635 | 0.4944 |
| 677.6 | A | 3.5836 | 5.201 | -0.0587 | 0.4853 |
| 740.2 | A | 0.4709 | 1.773 | -0.0032 | 0.0241 |
| 744.7 | A | 0.2437 | 3.728 | 0.0004 | 0.0237 |
| 761.1 | A | 0.3723 | 1.668 | -0.0032 | 0.0142 |
| 761.8 | A | 0.2688 | 2.104 | 0.0033 | 0.0102 |
| 805.1 | A | 0.0741 | 3.057 | -0.0001 | 0.0046 |
| 813.1 | A | 0.2225 | 0.776 | -0.0008 | 0.0038 |
| 823.0 | A | 2.0202 | 1.413 | 0.0196 | 0.0618 |
| 831.3 | A | 0.3968 | 4.758 | -0.0074 | 0.0272 |
| 832.3 | A | 1.2661 | 1.950 | -0.0230 | 0.0392 |
| 837.2 | A | 0.5928 | 4.003 | 0.0088 | 0.0479 |
| 894.9 | A | 0.4870 | 0.697 | -0.0003 | 0.0070 |
| 900.5 | A | 0.1509 | 7.836 | 0.0048 | 0.0240 |
| 905.9 | A | 1.4124 | 0.832 | -0.0052 | 0.0242 |
| 910.7 | A | 0.1521 | 10.537 | 0.0032 | 0.0227 |
| 914.0 | A | 0.0580 | 9.613 | -0.0019 | 0.0058 |
| 919.4 | A | 1.1316 | 4.299 | 0.0036 | 0.0820 |
| 921.4 | A | 0.9221 | 1.692 | -0.0087 | 0.0201 |
| 923.0 | A | 0.7656 | 4.600 | -0.0021 | 0.0647 |
| 928.4 | A | 0.4267 | 17.669 | 0.0199 | 0.1204 |
| 930.6 | A | 1.8404 | 2.552 | -0.0166 | 0.0601 |
| 937.5 | A | 0.2721 | 6.082 | 0.0002 | 0.0228 |
| 938.0 | A | 0.0977 | 5.985 | -0.0035 | 0.0067 |
| 939.7 | A | 1.1820 | 1.823 | 0.0231 | 0.0231 |
| 940.6 | A | 0.7349 | 2.918 | 0.0026 | 0.0280 |
| 942.3 | A | 0.4073 | 1.004 | -0.0008 | 0.0050 |
| 945.9 | A | 1.4327 | 4.022 | 0.0086 | 0.1065 |
| 951.5 | A | 0.2341 | 3.399 | 0.0002 | 0.0160 |
| 956.5 | A | 0.1995 | 29.330 | -0.0215 | 0.0806 |
| 959.3 | A | 0.1086 | 3.978 | 0.0002 | 0.0072 |
| 968.0 | A | 0.4595 | 1.252 | -0.0003 | 0.0098 |
| 968.9 | A | 0.4407 | 6.846 | -0.0049 | 0.0337 |
| 973.6 | A | 0.0842 | 22.505 | 0.0009 | 0.0292 |
| 976.1 | A | 0.1276 | 3.099 | 0.0006 | 0.0050 |
| 985.1 | A | 0.5776 | 3.308 | 0.0016 | 0.0249 |

Together with the electrons' part, the tensor at zero strain is:

```
-0.156  -0.091  -0.059
 0.136   0.129   0.057
-0.143  -0.050  -0.018
-0.014   0.066  -0.025
-0.160  -0.089  -0.070
 0.066   0.025  -0.059
```

So r₅₁ is -0.029 from the electrons plus -0.131 from the ions, or -0.160 pm/V. The bound on d gives an error of 0.003, an error of 0.577 Å² in each atom's Raman slopes 0.366, the tests of the frequencies 0.001 and the error of ε∞ 0.001, which is 0.366 in quadrature. A slow field also strains the crystal, which adds a part that isn't included. The light's frequency is taken as zero.

The error bars are numerical, and rounded up. They leave out the functional's own error, which is usually the larger, and all effects of temperature.
